# Thermal expansion and heat capacity: AgB3PbF12, polymorph F3

The nominal charges in AgB3PbF12 are Ag +1, B +3, Pb +2 and F -1.

The phonons here are calculated in the learned interatomic potential that was used for the structure search.

Polymorph F3's values are those of ordering S6 (P-1, 34 atoms) alone. It stands for 100% of the weight at 300 K, which is its own and that of any other orderings that weren't calculated and are assigned to it. It is periodic, so disorder among the sites isn't included.

## Polymorph F3

The ordering (P-1, 34 atoms) was taken from DFT and relaxed again in the learned potential, since phonons need a structure at rest in the forces that are used. Its volume went from 12.320 to 13.283 Å³ per atom, a change of 7.8%, and the furthest that an atom moved within the cell was 0.475 Å. The conventional cell is then a = 5.021, b = 9.052 and c = 10.568 Å, with α = 70.3°, β = 87.7° and γ = 87.2°.

The force constants come from moving each of the 34 atoms of the primitive cell by ±0.02 Å along three axes, in a supercell of 3128 atoms. On a mesh of 12×6×6 wave vectors, which avoids Γ, the frequencies reach 36.79 THz and average 12.55 THz. As interpolated, the lowest is imaginary, at 0.10i THz, and the 0.01% of the modes that are imaginary or under 0.1 THz are left out of every sum.

The softest interpolated modes were calculated again in supercells that hold their wave vectors, which are given in the conventional cell's reciprocal axes.

| q | Atoms in the supercell | Lowest mode as interpolated (THz) | Calculated directly (THz) |
| --- | --- | --- | --- |
| (−1/27, −2/27, 2/27) | 918 | 0.12i | 0.22 |
| (1/8, 0, 0) | 272 | 0.18i | 0.32 |

The harmonic modes give the following.

| T (K) | Heat capacity at a fixed cell (J/(K mol of atoms)) | Vibrational entropy (J/(K mol of atoms)) |
| --- | --- | --- |
| 50 | 6.74 | 4.67 |
| 100 | 10.49 | 10.68 |
| 150 | 12.80 | 15.38 |
| 200 | 14.69 | 19.33 |
| 250 | 16.27 | 22.79 |
| 300 | 17.60 | 25.88 |
| 350 | 18.71 | 28.67 |
| 400 | 19.62 | 31.23 |
| 450 | 20.38 | 33.59 |
| 500 | 21.01 | 35.77 |
| 600 | 21.96 | 39.69 |
| 700 | 22.62 | 43.13 |
| 800 | 23.09 | 46.18 |
| 900 | 23.44 | 48.92 |
| 1000 | 23.70 | 51.41 |

As a test, six supercells were drawn from the harmonic phonons' own distribution of displacements, with zero-point motion. This is the rms force that the harmonic constants miss in them, as a share of the whole, at the first of 100, 300 and 600 K where it passes 40%. The test's supercell is smaller than the phonons', and has harmonic constants of its own. A large share need not shift an element's mean frequency much.

| T (K) | All atoms of F3 | B | F | Ag | Pb |
| --- | --- | --- | --- | --- | --- |
| 300 | 49% | 29% | 58% | 59% | 49% |

Polymorph F3's thermal expansion couldn't be calculated. To first order, warming to 300 K would strain it by 2.6% in the mean and 11.2% along one direction, and that theory is used only up to 1.7% and 3%. On the 12×6×6 mesh that gives the expansion, which can miss softer modes between its points, its lowest interpolated branch reaches 0.10i THz, and so soft a branch can make the strains from warming far too large. For these phonons DFT's structure of F3 was relaxed afresh in the learned potential, which changed it by 7.8% in volume and up to 0.48 Å in an atom's place. The phonons are those of the result, which can differ from the search's structure too. With the force constants interpolated between the supercell's own wave vectors, F3 has imaginary modes down to 0.18i THz, which are left out of any sum that meets them. At q = (1/8, 0, 0) in the conventional cell's reciprocal axes, interpolation gives 0.18i THz, and a supercell that holds that wave vector gives 0.32 THz. So that mode is an artefact of the interpolation. In F3 49% of the rms force at 300 K isn't harmonic, so its values at that temperature and above are rough. No separate long-range electric term is added to the phonons, so the splitting of longitudinal from transverse optical modes is missing at Γ and rough near it. Values above room temperature assume that the phase survives.
